# More states and competing phases in DFT: K2Rb2AgHgAs6S18

DFT here is VASP in r²SCAN+rVV10.

Rb2AgAsS4, as DFT relaxed it:
P-1; a 6.715, b 6.963, c 10.872, α 71.9, β 72.8, γ 68.8
Rb 2i 0.255 0.732 0.898
Rb 2i 0.749 0.017 0.694
Ag 2i 0.616 0.597 0.584
As 2i 0.128 0.356 0.736
S 2i 0.256 0.224 0.914
S 2i 0.771 0.436 0.785
S 2i 0.213 0.644 0.619
S 2i 0.263 0.123 0.614
Rb has 7 or 8 S at 3.26–3.81 Å; Ag has 4 S at 2.46–2.90 Å; As has 4 S at 2.16–2.19 Å.

The relaxation of Rb2AgAsS4 on the coarser k-mesh, printed by the script:
step   energy/eV  volume/Å³  force/(eV/Å)  pressure/GPa  cycles
   1  -204.39392     458.25        0.1025        -0.661      11
   2  -204.42511    449.137         0.106        -0.319      19
   3  -204.45223    438.091         0.063         0.148      19
   4   -204.4547    439.404        0.0186         0.101      12
   5  -204.45534    440.725        0.0127         0.029      19

VASP's OSZICAR for Rb2AgAsS4, on the final 4×4×3 k-mesh:
       N       E                     dE             d eps       ncg     rms          rms(c)
DAV:   1    -0.204502762788E+03   -0.20450E+03   -0.39464E+00  6566   0.141E+01    0.703E+00
DAV:   2    -0.204454316918E+03    0.48446E-01   -0.44523E-01  8544   0.750E+00    0.217E+00
DAV:   3    -0.204459941686E+03   -0.56248E-02   -0.13313E-01  9055   0.188E+00    0.214E+00
DAV:   4    -0.204460497387E+03   -0.55570E-03   -0.18374E-02  9151   0.106E+00    0.225E+00
DAV:   5    -0.204461559172E+03   -0.10618E-02   -0.40955E-03  8342   0.744E-01    0.645E-01
DAV:   6    -0.204460735007E+03    0.82417E-03   -0.14313E-03  8550   0.519E-01    0.156E-01
DAV:   7    -0.204460684337E+03    0.50670E-04   -0.76714E-04  8560   0.147E-01    0.143E-01
DAV:   8    -0.204460693096E+03   -0.87595E-05   -0.54624E-05  6608   0.365E-02    0.119E-01
DAV:   9    -0.204460666482E+03    0.26614E-04   -0.89771E-06  4175   0.454E-02    0.742E-02
DAV:  10    -0.204460629790E+03    0.36692E-04   -0.13124E-04  7055   0.107E-01    0.412E-02
DAV:  11    -0.204460632721E+03   -0.29310E-05   -0.30186E-05  4390   0.237E-02
   1 F= -.20446063E+03 E0= -.20446063E+03  d E =-.323184E-20

RbAg2AsS4, as DFT relaxed it:
I222; a 6.645, b 7.033, c 8.242, α 90.0, β 90.0, γ 90.0
Rb 2a 0.000 0.000 0.000
Ag 4j 0.500 0.000 0.306
As 2c 0.000 0.000 0.500
S 8k 0.312 0.684 0.150
Rb has 8 S at 3.28–3.40 Å; Ag has 4 S at 2.47–2.86 Å; As has 4 S at 2.18 Å.

The relaxation of RbAg2AsS4 on the coarser k-mesh, printed by the script:
step   energy/eV  volume/Å³  force/(eV/Å)  pressure/GPa  cycles
   1  -102.65332    205.603        0.0484        -0.795      10
   2   -102.6795    201.508         0.056         -0.42      15
   3  -102.71345    194.423        0.0428         0.122      14
   4  -102.71658    192.661        0.0285          0.18      13
   5  -102.71734    192.606        0.0127         0.083      14

VASP's OSZICAR for RbAg2AsS4, on the final 5×5×5 k-mesh:
       N       E                     dE             d eps       ncg     rms          rms(c)
DAV:   1    -0.102770334320E+03   -0.10277E+03   -0.25576E+00  4336   0.208E+01    0.971E+00
DAV:   2    -0.102713238432E+03    0.57096E-01   -0.39606E-01  5528   0.101E+01    0.602E+00
DAV:   3    -0.102718602530E+03   -0.53641E-02   -0.76344E-02  5368   0.227E+00    0.190E+00
DAV:   4    -0.102717717688E+03    0.88484E-03   -0.21255E-02  5248   0.220E+00    0.163E+00
DAV:   5    -0.102717467503E+03    0.25019E-03   -0.25969E-03  5048   0.600E-01    0.188E-01
DAV:   6    -0.102717442815E+03    0.24688E-04   -0.62293E-04  5416   0.264E-01    0.116E-01
DAV:   7    -0.102717453900E+03   -0.11085E-04   -0.57810E-05  5592   0.700E-02    0.168E-01
DAV:   8    -0.102717449510E+03    0.43904E-05   -0.68766E-06  3064   0.236E-02    0.221E-02
DAV:   9    -0.102717454556E+03   -0.50468E-05   -0.14805E-06  2152   0.140E-02    0.664E-03
DAV:  10    -0.102717454576E+03   -0.19481E-07   -0.74461E-07  2160   0.124E-02
   1 F= -.10271745E+03 E0= -.10271745E+03  d E =-.415789E-28

AgAsS2, as DFT relaxed it:
R-3; a 13.928, b 13.928, c 9.141, α 90.0, β 90.0, γ 120.0
Ag 18f 0.081 0.334 0.655
As 18f 0.045 0.163 0.307
S 18f 0.883 0.043 0.185
S 18f 0.751 0.642 0.498
Ag has 5 S at 2.59–3.06 Å; As has 3 S at 2.23–2.32 Å.

The relaxation of AgAsS2 on the coarser k-mesh, printed by the script:
step   energy/eV  volume/Å³  force/(eV/Å)  pressure/GPa  cycles
   1  -296.41864    544.073        0.0869        -1.304       9
   2  -296.51107    534.574        0.0854         -0.85      11
   3  -296.57764    526.862         0.069        -0.573      10
   4  -296.61928    519.388        0.0522         -0.29      10
   5  -296.63701    511.917        0.0226         0.006      10

VASP's OSZICAR for AgAsS2, on the final 3×3×3 k-mesh:
       N       E                     dE             d eps       ncg     rms          rms(c)
DAV:   1    -0.296691282199E+03   -0.29669E+03   -0.69644E+00  2536   0.124E+01    0.314E+00
DAV:   2    -0.296657076858E+03    0.34205E-01   -0.35138E-01  3120   0.583E+00    0.228E+00
DAV:   3    -0.296660519203E+03   -0.34423E-02   -0.10113E-01  3160   0.131E+00    0.883E-01
DAV:   4    -0.296659734116E+03    0.78509E-03   -0.31062E-02  2896   0.182E+00    0.404E-01
DAV:   5    -0.296658813990E+03    0.92013E-03   -0.60174E-03  2920   0.733E-01    0.810E-02
DAV:   6    -0.296658834515E+03   -0.20525E-04   -0.11065E-03  3280   0.201E-01    0.460E-02
DAV:   7    -0.296658827950E+03    0.65652E-05   -0.86943E-05  2544   0.748E-02    0.161E-02
DAV:   8    -0.296658836401E+03   -0.84514E-05   -0.11550E-05  1280   0.180E-02    0.728E-03
DAV:   9    -0.296658837344E+03   -0.94301E-06   -0.48161E-06  1200   0.229E-02
   1 F= -.29665884E+03 E0= -.29665884E+03  d E =-.715873E-35

RbAs2S4, as DFT relaxed it:
P-1; a 6.222, b 6.352, c 9.143, α 89.1, β 81.3, γ 76.7
Rb 2i 0.846 0.813 0.423
As 2i 0.177 0.149 0.058
As 2i 0.410 0.606 0.814
S 2i 0.156 0.806 0.094
S 2i 0.070 0.690 0.735
S 2i 0.425 0.585 0.415
S 2i 0.527 0.912 0.770
Rb has 9 S at 3.28–3.57 Å; As has 3 or 4 S at 2.23–2.62 Å; S–S contacts of 2.10 Å.

The relaxation of RbAs2S4 on the coarser k-mesh, printed by the script:
step   energy/eV  volume/Å³  force/(eV/Å)  pressure/GPa  cycles
   1  -158.61266    382.731        0.1728        -0.805      12
   2  -158.65131    375.102        0.1797        -0.592      12
   3  -158.70515     363.28        0.1221        -0.266      12
   4  -158.73102    354.119        0.1076         0.004      11
   5  -158.73275    344.876        0.1136         0.175      12
   6  -158.73963    347.684        0.0236         0.072      14
   7  -158.73987    347.334        0.0241          0.08      14
   8  -158.74027    347.538        0.0103         0.071      14

VASP's OSZICAR for RbAs2S4, on the final 4×4×3 k-mesh:
       N       E                     dE             d eps       ncg     rms          rms(c)
DAV:   1    -0.159083455442E+03   -0.15908E+03   -0.44663E+00  5592   0.134E+01    0.712E+00
DAV:   2    -0.158757973632E+03    0.32548E+00   -0.91961E-01  5258   0.548E+00    0.505E+00
DAV:   3    -0.158748371015E+03    0.96026E-02   -0.34940E-01  6984   0.280E+00    0.129E+00
DAV:   4    -0.158746017185E+03    0.23538E-02   -0.94717E-02  5330   0.158E+00    0.115E+00
DAV:   5    -0.158745341750E+03    0.67544E-03   -0.21199E-02  5888   0.655E-01    0.136E+00
DAV:   6    -0.158744904414E+03    0.43734E-03   -0.35006E-03  6708   0.350E-01    0.765E-01
DAV:   7    -0.158745154428E+03   -0.25001E-03   -0.17067E-03  5520   0.152E-01    0.197E-01
DAV:   8    -0.158744930612E+03    0.22382E-03   -0.34076E-04  6088   0.864E-02    0.388E-01
DAV:   9    -0.158744861203E+03    0.69410E-04   -0.11659E-04  6320   0.520E-02    0.112E-01
DAV:  10    -0.158744836506E+03    0.24697E-04   -0.25666E-05  4920   0.233E-02    0.133E-01
DAV:  11    -0.158744796219E+03    0.40287E-04   -0.55618E-05  5224   0.401E-02    0.517E-02
DAV:  12    -0.158744795795E+03    0.42470E-06   -0.15280E-05  3856   0.157E-02
   1 F= -.15874480E+03 E0= -.15874480E+03  d E =-.431919E-17

AsS2, as DFT relaxed it:
C2; a 14.366, b 4.112, c 11.328, α 90.0, β 122.8, γ 90.0
As 4c 0.684 0.052 0.060
As 4c 0.132 0.645 0.441
S 4c 0.969 0.890 0.063
S 4c 0.829 0.416 0.141
S 4c 0.707 0.511 0.358
S 4c 0.915 0.986 0.436
As has 3 S at 2.26–2.33 Å; S–S contacts of 2.05–2.06 Å.

The relaxation of AsS2 on the coarser k-mesh, printed by the script:
step   energy/eV  volume/Å³  force/(eV/Å)  pressure/GPa  cycles
   1  -121.15786    318.318        0.1099        -0.691       8
   2  -121.19479     311.98         0.112        -0.535      10
   3  -121.24716    304.801        0.1046        -0.383      10
   4  -121.29259    297.831        0.1026        -0.211      10
   5  -121.33079    291.024        0.1077        -0.015      10
   6  -121.35628    284.768        0.1017          0.14       9
   7  -121.36456    278.942        0.0637         0.313       9
   8  -121.36654    281.004         0.034          0.11      11
   9  -121.36709    281.187        0.0102         0.069      10

VASP's OSZICAR for AsS2, on the final 6×3×3 k-mesh:
       N       E                     dE             d eps       ncg     rms          rms(c)
DAV:   1    -0.121379112667E+03   -0.12138E+03   -0.30050E+00  3681   0.108E+01    0.210E+00
DAV:   2    -0.121376692266E+03    0.24204E-02   -0.88594E-02  4240   0.200E+00    0.156E+00
DAV:   3    -0.121376781205E+03   -0.88940E-04   -0.32317E-02  4072   0.930E-01    0.185E-01
DAV:   4    -0.121376424372E+03    0.35683E-03   -0.65601E-03  4504   0.646E-01    0.127E-01
DAV:   5    -0.121376389749E+03    0.34623E-04   -0.60505E-04  4556   0.120E-01    0.651E-02
DAV:   6    -0.121376385346E+03    0.44032E-05   -0.68308E-05  4224   0.466E-02    0.245E-02
DAV:   7    -0.121376381153E+03    0.41926E-05   -0.11790E-05  3067   0.260E-02    0.259E-03
DAV:   8    -0.121376381393E+03   -0.23984E-06   -0.26402E-06  2208   0.131E-02
   1 F= -.12137638E+03 E0= -.12137638E+03  d E =-.692961E-31

RbAsS2, as DFT relaxed it:
Cc; a 7.706, b 10.618, c 12.240, α 90.0, β 105.8, γ 90.0
Rb 4a 0.488 0.273 0.264
Rb 4a 0.438 0.021 0.502
As 4a 0.499 0.646 0.171
As 4a 0.445 0.577 0.438
S 4a 0.220 0.013 0.205
S 4a 0.833 0.114 0.984
S 4a 0.290 0.718 0.497
S 4a 0.786 0.048 0.248
Rb has 7 S at 3.20–3.95 Å; As has 3 S at 2.15–2.34 Å.

The relaxation of RbAsS2 on the coarser k-mesh, printed by the script:
step   energy/eV  volume/Å³  force/(eV/Å)  pressure/GPa  cycles
   1  -195.68098    514.126        0.1008        -0.622      13
   2  -195.72181    503.899        0.1053         -0.41      11
   3  -195.77041    490.461        0.0499        -0.189      13
   4  -195.78058    479.812        0.0238         0.082      14
   5  -195.78133    481.513         0.022         0.018      19
   6  -195.78144    481.736        0.0023         0.036      16

VASP's OSZICAR for RbAsS2, on the final 4×4×2 k-mesh:
       N       E                     dE             d eps       ncg     rms          rms(c)
DAV:   1    -0.195861400896E+03   -0.19586E+03   -0.44101E+00  2960   0.105E+01    0.600E+00
DAV:   2    -0.195783876431E+03    0.77524E-01   -0.33465E-01  3984   0.301E+00    0.319E+00
DAV:   3    -0.195778830546E+03    0.50459E-02   -0.15351E-01  4000   0.147E+00    0.393E+00
DAV:   4    -0.195786722082E+03   -0.78915E-02   -0.38607E-02  3864   0.656E-01    0.273E+00
DAV:   5    -0.195779175959E+03    0.75461E-02   -0.15296E-02  3856   0.808E-01    0.175E+00
DAV:   6    -0.195779663116E+03   -0.48716E-03   -0.89876E-03  3368   0.309E-01    0.241E-01
DAV:   7    -0.195779645498E+03    0.17618E-04   -0.75816E-04  4608   0.112E-01    0.539E-01
DAV:   8    -0.195779664130E+03   -0.18632E-04   -0.16861E-04  3400   0.446E-02    0.445E-01
DAV:   9    -0.195779661367E+03    0.27625E-05   -0.17233E-05  2624   0.223E-02
   1 F= -.19577966E+03 E0= -.19577966E+03  d E =-.618535E-12

K2As4S7, as DFT relaxed it:
C2/c; a 9.628, b 7.620, c 17.418, α 90.0, β 93.0, γ 90.0
K 8f 0.664 0.868 0.701
As 8f 0.343 0.973 0.538
As 8f 0.521 0.647 0.127
S 8f 0.605 0.111 0.844
S 8f 0.734 0.239 0.630
S 4e 0.500 0.519 0.250
S 8f 0.474 0.794 0.967
K has 8 S at 3.09–3.47 Å; As has 3 or 4 S at 2.22–2.65 Å.

The relaxation of K2As4S7 on the coarser k-mesh, printed by the script:
step   energy/eV  volume/Å³  force/(eV/Å)  pressure/GPa  cycles
   1  -270.52036    675.437        0.1969        -0.685       9
   2  -270.58618     662.01        0.1959        -0.406      10
   3  -270.65804    648.752        0.1221        -0.132       9
   4  -270.69278    638.942         0.057          0.07       9
   5  -270.69658    637.161        0.0394         0.146      10
   6  -270.69806    637.467         0.016         0.064      12
   7  -270.71757    637.467        0.0817         0.082       9
   8  -270.70687    650.294        0.0716        -0.289      11
   9  -270.73358    638.024        0.0306         0.105      10

VASP's OSZICAR for K2As4S7, on the final 4×4×2 k-mesh:
       N       E                     dE             d eps       ncg     rms          rms(c)
DAV:   1    -0.270837525134E+03   -0.27084E+03   -0.66037E+00  4640   0.120E+01    0.297E+00
DAV:   2    -0.270745982084E+03    0.91543E-01   -0.66737E-01  5944   0.507E+00    0.219E+00
DAV:   3    -0.270731203071E+03    0.14779E-01   -0.13427E-01  5768   0.155E+00    0.128E+00
DAV:   4    -0.270734085178E+03   -0.28821E-02   -0.52348E-02  5520   0.120E+00    0.383E-01
DAV:   5    -0.270733690571E+03    0.39461E-03   -0.65072E-03  6216   0.391E-01    0.145E-01
DAV:   6    -0.270733685720E+03    0.48514E-05   -0.14113E-03  7064   0.153E-01    0.985E-02
DAV:   7    -0.270733570927E+03    0.11479E-03   -0.28120E-04  5792   0.805E-02    0.265E-02
DAV:   8    -0.270733584852E+03   -0.13925E-04   -0.10475E-04  5400   0.571E-02    0.187E-02
DAV:   9    -0.270733581754E+03    0.30982E-05   -0.12001E-05  2864   0.167E-02
   1 F= -.27073358E+03 E0= -.27073358E+03  d E =-.113571E-13

K2Hg6S7, as DFT relaxed it:
P-421m; a 13.767, b 13.767, c 4.109, α 90.0, β 90.0, γ 90.0
K 4e 0.172 0.328 0.730
Hg 4e 0.597 0.903 0.767
Hg 8f 0.659 0.432 0.733
S 8f 0.536 0.301 0.756
S 4e 0.687 0.813 0.153
S 2c 0.000 0.500 0.579
K has 7 S at 3.26–3.64 Å; Hg has 2 or 4 S at 2.35–2.72 Å.

The relaxation of K2Hg6S7 on the coarser k-mesh, printed by the script:
step   energy/eV  volume/Å³  force/(eV/Å)  pressure/GPa  cycles
   1  -741.04244    803.035        0.1245        -0.985      10
   2  -741.10949    787.081        0.1262        -0.312      14
   3  -741.14113    778.812        0.0353         0.055      16

VASP's OSZICAR for K2Hg6S7, on the final 6×2×2 k-mesh:
       N       E                     dE             d eps       ncg     rms          rms(c)
DAV:   1    -0.741787068035E+03   -0.74179E+03   -0.70768E+00  6936   0.140E+01    0.664E+00
DAV:   2    -0.741730684909E+03    0.56383E-01   -0.61984E-01  8816   0.461E+00    0.416E+00
DAV:   3    -0.741736362431E+03   -0.56775E-02   -0.14314E-01  8320   0.174E+00    0.134E+00
DAV:   4    -0.741735429362E+03    0.93307E-03   -0.17301E-02  8288   0.890E-01    0.872E-01
DAV:   5    -0.741736012384E+03   -0.58302E-03   -0.45713E-03  8112   0.196E-01    0.475E-01
DAV:   6    -0.741735494852E+03    0.51753E-03   -0.14547E-03  8272   0.273E-01    0.191E-01
DAV:   7    -0.741735544416E+03   -0.49563E-04   -0.50035E-04  8008   0.670E-02    0.121E-01
DAV:   8    -0.741735543590E+03    0.82587E-06   -0.45638E-05  5216   0.465E-02
   1 F= -.74173554E+03 E0= -.74173554E+03  d E =-.463241E-13

Ag3AsS4, as DFT relaxed it:
Pmn21; a 7.698, b 7.059, c 6.433, α 90.0, β 90.0, γ 90.0
Ag 2a 0.500 0.161 0.932
Ag 4b 0.210 0.711 0.029
As 2a 0.500 0.802 0.505
S 4b 0.729 0.639 0.406
S 2a 0.000 0.187 0.345
S 2a 0.000 0.923 0.847
Ag has 4 S at 2.49–2.73 Å; As has 4 S at 2.19–2.20 Å.

The relaxation of Ag3AsS4 on the coarser k-mesh, printed by the script:
step   energy/eV  volume/Å³  force/(eV/Å)  pressure/GPa  cycles
   1  -205.87047    363.227        0.0507        -1.179       8
   2  -205.90377    356.005         0.049        -0.177      12
   3  -205.91413     352.39        0.0473         0.102      11
   4  -205.91891    351.994        0.0412         0.091      12
   5  -205.92931    350.092        0.0649        -0.031      12
   6   -205.9318    349.889        0.0404        -0.038      14
   7  -205.93228    349.488        0.0213        -0.038      14
   8  -205.93266     349.58        0.0184          0.03      13

VASP's OSZICAR for Ag3AsS4, on the final 4×4×3 k-mesh:
       N       E                     dE             d eps       ncg     rms          rms(c)
DAV:   1    -0.206125321518E+03   -0.20613E+03   -0.54342E+00  5912   0.149E+01    0.320E+00
DAV:   2    -0.205991302290E+03    0.13402E+00   -0.69759E-01  6832   0.999E+00    0.194E+00
DAV:   3    -0.206000887101E+03   -0.95848E-02   -0.14117E-01  6648   0.150E+00    0.105E+00
DAV:   4    -0.206000721833E+03    0.16527E-03   -0.30945E-02  6552   0.216E+00    0.447E-01
DAV:   5    -0.205999369158E+03    0.13527E-02   -0.81635E-03  6320   0.106E+00    0.434E-02
DAV:   6    -0.205999436971E+03   -0.67812E-04   -0.74353E-04  6608   0.154E-01    0.358E-02
DAV:   7    -0.205999448602E+03   -0.11631E-04   -0.51125E-05  5672   0.435E-02    0.642E-03
DAV:   8    -0.205999448180E+03    0.42130E-06   -0.84622E-06  3152   0.281E-02
   1 F= -.20599945E+03 E0= -.20599945E+03  d E =-.223826E-71

KS3, as DFT relaxed it:
P21/c; a 6.405, b 11.724, c 11.790, α 90.0, β 106.4, γ 90.0
K 4e 0.786 0.861 0.476
K 4e 0.301 0.887 0.086
S 4e 0.703 0.125 0.505
S 4e 0.522 0.083 0.338
S 4e 0.611 0.181 0.217
S 4e 0.942 0.123 0.225
S 4e 0.932 0.951 0.228
S 4e 0.783 0.888 0.064
K has 8 or 9 S at 3.10–3.70 Å (uncounted ones from 3.77); S–S contacts of 2.02–2.20 Å.

The relaxation of KS3 on the coarser k-mesh, printed by the script:
step   energy/eV  volume/Å³  force/(eV/Å)  pressure/GPa  cycles
   1  -273.13922    920.917        0.1765        -0.721       9
   2  -273.23221    902.607        0.1848         -0.58       9
   3  -273.34219    881.239        0.1362        -0.386       9
   4  -273.41174    859.267        0.0735        -0.122      10
   5  -273.42649        842        0.0232         0.101       8
   6  -273.25357        842        0.1365         0.165       9
   7  -273.25106    858.949        0.1322        -0.117      13
   8  -273.29049    849.313        0.0295         0.041      10

VASP's OSZICAR for KS3, on the final 4×2×2 k-mesh:
       N       E                     dE             d eps       ncg     rms          rms(c)
DAV:   1    -0.273271911960E+03   -0.27327E+03   -0.53962E+00  3616   0.793E+00    0.309E+00
DAV:   2    -0.273289546523E+03   -0.17635E-01   -0.50781E-01  5936   0.332E+00    0.324E+00
DAV:   3    -0.273290126620E+03   -0.58010E-03   -0.17009E-02  5392   0.408E-01    0.272E+00
DAV:   4    -0.273291061278E+03   -0.93466E-03   -0.38854E-02  4720   0.556E-01    0.848E-01
DAV:   5    -0.273290636685E+03    0.42459E-03   -0.50244E-03  5400   0.247E-01    0.485E-01
DAV:   6    -0.273290601436E+03    0.35249E-04   -0.23108E-03  4800   0.134E-01    0.101E-01
DAV:   7    -0.273290495945E+03    0.10549E-03   -0.34287E-04  4608   0.666E-02    0.557E-02
DAV:   8    -0.273290497767E+03   -0.18218E-05   -0.76203E-05  4120   0.238E-02
   1 F= -.27329050E+03 E0= -.27329050E+03  d E =-.199018E-13
